# A comparison of methods: PoGeO3

The nominal charges in PoGeO3 are Po +2, Ge +4 and O -2.

VASP's OUTCAR for polymorph S2, relaxed in r2SCAN+D3(BJ)
  FREE ENERGIE OF THE ION-ELECTRON SYSTEM (eV)
  ---------------------------------------------------
  free  energy   TOTEN  =      -588.42919335 eV
  energy  without entropy=     -588.41728473  energy(sigma->0) =     -588.42323904
 Edisp (eV)   -2.75361
  in kB      -3.23524    -2.11258    -2.86584     0.16701     0.68412     0.62099
  external pressure =       -2.74 kB  Pullay stress =        0.00 kB
 VOLUME and BASIS-vectors are now :
 -----------------------------------------------------------------------------
  energy-cutoff  :      600.00
  volume of cell :      512.81
      direct lattice vectors                 reciprocal lattice vectors
     5.119125000 -0.000000000 -0.000000000     0.195345884 -0.026921604 -0.011168947
     1.196913000  8.684922000 -0.000000000     0.000000000  0.115142082 -0.014683140
     0.862198000  1.470898000 11.534471000     0.000000000  0.000000000  0.086696650
  length of vectors
     5.119125000  8.767010373 11.659800494     0.197508310  0.116074518  0.086696650

VASP's OUTCAR for polymorph S2, relaxed in r2SCAN+D4
  FREE ENERGIE OF THE ION-ELECTRON SYSTEM (eV)
  ---------------------------------------------------
  free  energy   TOTEN  =      -588.41968763 eV
  energy  without entropy=     -588.40777902  energy(sigma->0) =     -588.41373333
  Edisp (eV):   -2.74411
  in kB      -2.77536    -1.77267    -2.60661     0.11689     0.77256     0.66999
  external pressure =       -2.38 kB  Pullay stress =        0.00 kB
 VOLUME and BASIS-vectors are now :
 -----------------------------------------------------------------------------
  energy-cutoff  :      600.00
  volume of cell :      512.81
      direct lattice vectors                 reciprocal lattice vectors
     5.119125000  0.000000000  0.000000000     0.195345884 -0.026921604 -0.011168947
     1.196913000  8.684922000 -0.000000000     0.000000000  0.115142082 -0.014683140
     0.862198000  1.470898000 11.534471000     0.000000000  0.000000000  0.086696650
  length of vectors
     5.119125000  8.767010373 11.659800494     0.197508310  0.116074518  0.086696650

VASP's OUTCAR for polymorph S2, relaxed in r2SCAN+rVV10
  FREE ENERGIE OF THE ION-ELECTRON SYSTEM (eV)
  ---------------------------------------------------
  free  energy   TOTEN  =      -576.36711078 eV
  energy  without entropy=     -576.35517678  energy(sigma->0) =     -576.36114378
  in kB      -3.06097    -1.90499    -2.51868     0.22192     0.54541     0.56598
  external pressure =       -2.49 kB  Pullay stress =        0.00 kB
 VOLUME and BASIS-vectors are now :
 -----------------------------------------------------------------------------
  energy-cutoff  :      600.00
  volume of cell :      512.81
      direct lattice vectors                 reciprocal lattice vectors
     5.118983782 -0.015262775 -0.034779775     0.195184177 -0.027489434 -0.012530213
     1.222850544  8.681306721  0.002942570     0.000244602  0.115160505 -0.014535964
     0.944894950  1.453377128 11.530213283     0.000588692 -0.000112309  0.086694578
  length of vectors
     5.119124686  8.767009667 11.659800594     0.197508324  0.116074527  0.086696649

VASP's OUTCAR for polymorph S3, relaxed in r2SCAN+D3(BJ)
  FREE ENERGIE OF THE ION-ELECTRON SYSTEM (eV)
  ---------------------------------------------------
  free  energy   TOTEN  =     -1176.50890494 eV
  energy  without entropy=    -1176.48992614  energy(sigma->0) =    -1176.49941554
 Edisp (eV)   -5.49723
  in kB       1.84092    -4.93679    -2.59576     2.08391     3.55768    -0.44109
  external pressure =       -1.90 kB  Pullay stress =        0.00 kB
 VOLUME and BASIS-vectors are now :
 -----------------------------------------------------------------------------
  energy-cutoff  :      600.00
  volume of cell :     1027.39
      direct lattice vectors                 reciprocal lattice vectors
     5.120755000 -0.000000000  0.000000000     0.195283703 -0.014696865 -0.027148333
     0.872978000 11.599642000 -0.000000000     0.000000000  0.086209557 -0.009781617
     2.552235000  1.962501000 17.296358000    -0.000000000  0.000000000  0.057815640
  length of vectors
     5.120755000 11.632445363 17.593445192     0.197708762  0.086762710  0.057815640

VASP's OUTCAR for polymorph S3, relaxed in r2SCAN+D4
  FREE ENERGIE OF THE ION-ELECTRON SYSTEM (eV)
  ---------------------------------------------------
  free  energy   TOTEN  =     -1176.48515404 eV
  energy  without entropy=    -1176.46617524  energy(sigma->0) =    -1176.47566464
  Edisp (eV):   -5.47348
  in kB       2.27887    -4.66781    -2.29125     2.11343     3.64223    -0.48547
  external pressure =       -1.56 kB  Pullay stress =        0.00 kB
 VOLUME and BASIS-vectors are now :
 -----------------------------------------------------------------------------
  energy-cutoff  :      600.00
  volume of cell :     1027.39
      direct lattice vectors                 reciprocal lattice vectors
     5.120755000 -0.000000000  0.000000000     0.195283703 -0.014696865 -0.027148333
     0.872978000 11.599642000 -0.000000000     0.000000000  0.086209557 -0.009781617
     2.552235000  1.962501000 17.296358000    -0.000000000  0.000000000  0.057815640
  length of vectors
     5.120755000 11.632445363 17.593445192     0.197708762  0.086762710  0.057815640

VASP's OUTCAR for polymorph S3, relaxed in r2SCAN+rVV10
  FREE ENERGIE OF THE ION-ELECTRON SYSTEM (eV)
  ---------------------------------------------------
  free  energy   TOTEN  =     -1152.37635423 eV
  energy  without entropy=    -1152.35742540  energy(sigma->0) =    -1152.36688982
  in kB      -1.42346    -8.16654    -5.84995     2.14181     3.65931    -0.27737
  external pressure =       -5.15 kB  Pullay stress =        0.00 kB
 VOLUME and BASIS-vectors are now :
 -----------------------------------------------------------------------------
  energy-cutoff  :      600.00
  volume of cell :     1027.39
      direct lattice vectors                 reciprocal lattice vectors
     5.120755059 -0.000000000  0.000000000     0.195283701 -0.014696860 -0.027148338
     0.872977705 11.599642024 -0.000000000     0.000000000  0.086209557 -0.009781617
     2.552235413  1.962501077 17.296357858     0.000000000  0.000000000  0.057815640
  length of vectors
     5.120755059 11.632445364 17.593445121     0.197708760  0.086762709  0.057815640

VASP's OUTCAR for polymorph S4, relaxed in r2SCAN+D3(BJ)
  FREE ENERGIE OF THE ION-ELECTRON SYSTEM (eV)
  ---------------------------------------------------
  free  energy   TOTEN  =      -588.17210625 eV
  energy  without entropy=     -588.15796831  energy(sigma->0) =     -588.16503728
 Edisp (eV)   -2.81774
  in kB      -3.58663    -1.69284    -2.29611     0.56450    -0.01610    -1.29237
  external pressure =       -2.53 kB  Pullay stress =        0.00 kB
 VOLUME and BASIS-vectors are now :
 -----------------------------------------------------------------------------
  energy-cutoff  :      600.00
  volume of cell :      500.73
      direct lattice vectors                 reciprocal lattice vectors
     4.852955000  0.000000000  0.000000000     0.206060019 -0.039468391 -0.017668391
     1.727307000  9.018075000 -0.000000000     0.000000000  0.110888410 -0.006107132
     1.101731000  0.630134000 11.441468000     0.000000000  0.000000000  0.087401372
  length of vectors
     4.852955000  9.182007742 11.511649319     0.210548468  0.111056457  0.087401372

VASP's OUTCAR for polymorph S4, relaxed in r2SCAN+D4
  FREE ENERGIE OF THE ION-ELECTRON SYSTEM (eV)
  ---------------------------------------------------
  free  energy   TOTEN  =      -588.15075992 eV
  energy  without entropy=     -588.13662198  energy(sigma->0) =     -588.14369095
  Edisp (eV):   -2.79639
  in kB      -3.17087    -1.40045    -2.03276     0.50128     0.05934    -1.29023
  external pressure =       -2.20 kB  Pullay stress =        0.00 kB
 VOLUME and BASIS-vectors are now :
 -----------------------------------------------------------------------------
  energy-cutoff  :      600.00
  volume of cell :      500.73
      direct lattice vectors                 reciprocal lattice vectors
     4.852955000  0.000000000  0.000000000     0.206060019 -0.039468391 -0.017668391
     1.727307000  9.018075000 -0.000000000     0.000000000  0.110888410 -0.006107132
     1.101731000  0.630134000 11.441468000     0.000000000  0.000000000  0.087401372
  length of vectors
     4.852955000  9.182007742 11.511649319     0.210548468  0.111056457  0.087401372

VASP's OUTCAR for polymorph S4, relaxed in r2SCAN+rVV10
  FREE ENERGIE OF THE ION-ELECTRON SYSTEM (eV)
  ---------------------------------------------------
  free  energy   TOTEN  =      -576.15112891 eV
  energy  without entropy=     -576.13696293  energy(sigma->0) =     -576.14404592
  in kB      -5.18536    -3.13372    -3.48309     0.28859    -0.21759    -1.37226
  external pressure =       -3.93 kB  Pullay stress =        0.00 kB
 VOLUME and BASIS-vectors are now :
 -----------------------------------------------------------------------------
  energy-cutoff  :      600.00
  volume of cell :      500.73
      direct lattice vectors                 reciprocal lattice vectors
     4.852955264 -0.000000000 -0.000000000     0.206060008 -0.039468394 -0.017668398
     1.727307258  9.018075147 -0.000000000     0.000000000  0.110888408 -0.006107128
     1.101731398  0.630133630 11.441468437     0.000000000  0.000000000  0.087401369
  length of vectors
     4.852955264  9.182007935 11.511649771     0.210548458  0.111056455  0.087401369

VASP's OUTCAR for polymorph S5, relaxed in r2SCAN+D3(BJ)
  FREE ENERGIE OF THE ION-ELECTRON SYSTEM (eV)
  ---------------------------------------------------
  free  energy   TOTEN  =      -392.46904024 eV
  energy  without entropy=     -392.46904024  energy(sigma->0) =     -392.46904024
 Edisp (eV)   -1.73476
  in kB      -3.50650    -3.29308    -2.01422     0.80428    -0.84812    -0.93357
  external pressure =       -2.94 kB  Pullay stress =        0.00 kB
 VOLUME and BASIS-vectors are now :
 -----------------------------------------------------------------------------
  energy-cutoff  :      600.00
  volume of cell :      361.64
      direct lattice vectors                 reciprocal lattice vectors
     4.467330007  0.000000000 -0.000000000     0.223847354 -0.000325488 -0.000088062
     0.013338560  9.173301921  0.000000000    -0.000000000  0.109012001 -0.034155091
     0.007492119  2.764957021  8.824848418     0.000000000 -0.000000000  0.113316394
  length of vectors
     4.467330007  9.173311619  9.247864243     0.223847608  0.114237413  0.113316394

VASP's OUTCAR for polymorph S5, relaxed in r2SCAN+D4
  FREE ENERGIE OF THE ION-ELECTRON SYSTEM (eV)
  ---------------------------------------------------
  free  energy   TOTEN  =      -392.46632517 eV
  energy  without entropy=     -392.46632517  energy(sigma->0) =     -392.46632517
  Edisp (eV):   -1.76467
  in kB      -1.56487    -2.07489    -1.89312     0.00749    -0.39975     0.07297
  external pressure =       -1.84 kB  Pullay stress =        0.00 kB
 VOLUME and BASIS-vectors are now :
 -----------------------------------------------------------------------------
  energy-cutoff  :      600.00
  volume of cell :      354.92
      direct lattice vectors                 reciprocal lattice vectors
     4.410597935  0.000000000  0.000000000     0.226726629  0.000055342  0.000045614
    -0.002222965  9.107134860 -0.000000000    -0.000000000  0.109804018  0.034297457
    -0.001104001 -2.759930547  8.835974605    -0.000000000  0.000000000  0.113173707
  length of vectors
     4.410597935  9.107135132  9.256979263     0.226726640  0.115035812  0.113173707

VASP's OUTCAR for polymorph S5, relaxed in r2SCAN+rVV10
  FREE ENERGIE OF THE ION-ELECTRON SYSTEM (eV)
  ---------------------------------------------------
  free  energy   TOTEN  =      -384.42649653 eV
  energy  without entropy=     -384.42622143  energy(sigma->0) =     -384.42635898
  in kB      -2.98251    -2.75456    -2.67826    -0.01442     0.09053     0.07677
  external pressure =       -2.81 kB  Pullay stress =        0.00 kB
 VOLUME and BASIS-vectors are now :
 -----------------------------------------------------------------------------
  energy-cutoff  :      600.00
  volume of cell :      354.92
      direct lattice vectors                 reciprocal lattice vectors
     4.410589700 -0.005917093 -0.005914749     0.226726222 -0.000359926 -0.000258961
     0.014552222  9.106740503  0.083467807     0.000103082  0.110113724 -0.033289589
     0.014373301  2.678812218  8.860892553     0.000150371 -0.001037489  0.113168856
  length of vectors
     4.410597635  9.107134633  9.256978898     0.226726655  0.115035818  0.113173712

VASP's OUTCAR for polymorph S9, relaxed in r2SCAN+D3(BJ)
  FREE ENERGIE OF THE ION-ELECTRON SYSTEM (eV)
  ---------------------------------------------------
  free  energy   TOTEN  =     -1176.34780620 eV
  energy  without entropy=    -1176.33630985  energy(sigma->0) =    -1176.34205803
 Edisp (eV)   -5.56064
  in kB      -4.04492    -2.20180    -0.84903     1.00935    -0.08450    -0.99822
  external pressure =       -2.37 kB  Pullay stress =        0.00 kB
 VOLUME and BASIS-vectors are now :
 -----------------------------------------------------------------------------
  energy-cutoff  :      600.00
  volume of cell :     1015.43
      direct lattice vectors                 reciprocal lattice vectors
     4.969049477 -0.000000000  0.000000000     0.201245732  0.012474214  0.015816688
    -0.707461774 11.413437953  0.000000000    -0.000000000  0.087616019  0.006078765
    -1.330182463 -1.242203429 17.904446760    -0.000000000 -0.000000000  0.055852047
  length of vectors
     4.969049477 11.435342936 17.996712714     0.202251374  0.087826637  0.055852047

VASP's OUTCAR for polymorph S9, relaxed in r2SCAN+D4
  FREE ENERGIE OF THE ION-ELECTRON SYSTEM (eV)
  ---------------------------------------------------
  free  energy   TOTEN  =     -1176.30730590 eV
  energy  without entropy=    -1176.29580954  energy(sigma->0) =    -1176.30155772
  Edisp (eV):   -5.52014
  in kB      -3.72768    -1.95068    -0.60721     1.00108    -0.13747    -1.03073
  external pressure =       -2.10 kB  Pullay stress =        0.00 kB
 VOLUME and BASIS-vectors are now :
 -----------------------------------------------------------------------------
  energy-cutoff  :      600.00
  volume of cell :     1015.43
      direct lattice vectors                 reciprocal lattice vectors
     4.969049477 -0.000000000  0.000000000     0.201245732  0.012474214  0.015816688
    -0.707461774 11.413437953  0.000000000    -0.000000000  0.087616019  0.006078765
    -1.330182463 -1.242203429 17.904446760    -0.000000000 -0.000000000  0.055852047
  length of vectors
     4.969049477 11.435342936 17.996712714     0.202251374  0.087826637  0.055852047

VASP's OUTCAR for polymorph S9, relaxed in r2SCAN+rVV10
  FREE ENERGIE OF THE ION-ELECTRON SYSTEM (eV)
  ---------------------------------------------------
  free  energy   TOTEN  =     -1152.26788097 eV
  energy  without entropy=    -1152.25654775  energy(sigma->0) =    -1152.26221436
  in kB      -5.23291    -3.12884    -1.78409     1.08207     0.20476    -1.05217
  external pressure =       -3.38 kB  Pullay stress =        0.00 kB
 VOLUME and BASIS-vectors are now :
 -----------------------------------------------------------------------------
  energy-cutoff  :      600.00
  volume of cell :     1015.43
      direct lattice vectors                 reciprocal lattice vectors
     4.969044012 -0.005334169 -0.005097488     0.201275131  0.012276669  0.015595647
    -0.695223392 11.414183076 -0.012629378     0.000100192  0.087623015  0.005976238
    -1.313125115 -1.219843675 17.907243295     0.000057366  0.000065292  0.055851979
  length of vectors
     4.969049490 11.435343036 17.996712994     0.202251376  0.087826637  0.055852047

VASP's OUTCAR for polymorph S8, relaxed in r2SCAN+D3(BJ)
  FREE ENERGIE OF THE ION-ELECTRON SYSTEM (eV)
  ---------------------------------------------------
  free  energy   TOTEN  =     -1176.95833396 eV
  energy  without entropy=    -1176.93320835  energy(sigma->0) =    -1176.94577116
 Edisp (eV)   -5.06980
  in kB      -5.04255    -1.87777    -4.00265    -0.67543     0.40776    -0.93652
  external pressure =       -3.64 kB  Pullay stress =        0.00 kB
 VOLUME and BASIS-vectors are now :
 -----------------------------------------------------------------------------
  energy-cutoff  :      600.00
  volume of cell :     1111.38
      direct lattice vectors                 reciprocal lattice vectors
     4.553555131 -0.003366292 -0.004451526     0.219608270 -0.000426543 -0.000045207
     0.021415278 11.025068112  0.006711441     0.000047934  0.090714206 -0.019566845
     0.013833443  4.775663577 22.140574541     0.000044139 -0.000027584  0.045171868
  length of vectors
     4.553558551 11.025090954 22.649772515     0.219608689  0.092800489  0.045171898

VASP's OUTCAR for polymorph S8, relaxed in r2SCAN+D4
  FREE ENERGIE OF THE ION-ELECTRON SYSTEM (eV)
  ---------------------------------------------------
  free  energy   TOTEN  =     -1176.97918576 eV
  energy  without entropy=    -1176.95392473  energy(sigma->0) =    -1176.96655525
  Edisp (eV):   -5.06773
  in kB      -5.22255    -2.31983    -3.92856    -0.85083     0.44788    -1.10348
  external pressure =       -3.82 kB  Pullay stress =        0.00 kB
 VOLUME and BASIS-vectors are now :
 -----------------------------------------------------------------------------
  energy-cutoff  :      600.00
  volume of cell :     1113.58
      direct lattice vectors                 reciprocal lattice vectors
     4.559988836 -0.002106090 -0.002295506     0.219298483 -0.000486844 -0.000148045
     0.024495126 11.031076773  0.009010050     0.000032017  0.090668907 -0.019585103
     0.025565595  4.782822061 22.142036963     0.000022722 -0.000036946  0.045170917
  length of vectors
     4.559989900 11.031107649 22.652722603     0.219299073  0.092760056  0.045170938

VASP's OUTCAR for polymorph S8, relaxed in r2SCAN+rVV10
  FREE ENERGIE OF THE ION-ELECTRON SYSTEM (eV)
  ---------------------------------------------------
  free  energy   TOTEN  =     -1152.70311154 eV
  energy  without entropy=    -1152.67880271  energy(sigma->0) =    -1152.69095713
  in kB       3.90107     6.13331     6.93861     1.73948    -0.21087     0.51494
  external pressure =        5.66 kB  Pullay stress =        0.00 kB
 VOLUME and BASIS-vectors are now :
 -----------------------------------------------------------------------------
  energy-cutoff  :      600.00
  volume of cell :     1099.65
      direct lattice vectors                 reciprocal lattice vectors
     4.560943547 -0.011546037 -0.003436695     0.219253038  0.000034433  0.000095765
    -0.001732898 10.995688851  0.013822675     0.000215532  0.090969389 -0.019585226
    -0.010321413  4.722054905 21.932870818     0.000034219 -0.000057326  0.045606025
  length of vectors
     4.560959457 10.995697676 22.435434726     0.219253061  0.093054055  0.045606074

VASP's OUTCAR for polymorph S11, relaxed in r2SCAN+D3(BJ)
  FREE ENERGIE OF THE ION-ELECTRON SYSTEM (eV)
  ---------------------------------------------------
  free  energy   TOTEN  =     -1176.99300538 eV
  energy  without entropy=    -1176.99300518  energy(sigma->0) =    -1176.99300528
 Edisp (eV)   -5.20617
  in kB      -1.09850    -1.93998    -0.44284     0.02319    -0.56177    -0.88769
  external pressure =       -1.16 kB  Pullay stress =        0.00 kB
 VOLUME and BASIS-vectors are now :
 -----------------------------------------------------------------------------
  energy-cutoff  :      600.00
  volume of cell :     1084.47
      direct lattice vectors                 reciprocal lattice vectors
     4.460807754 -0.000000000 -0.000000000     0.224174646 -0.000256624 -0.000843597
     0.012571987 10.982309068 -0.000000000     0.000000000  0.091055532 -0.020146378
     0.088909007  4.897777706 22.136473601     0.000000000  0.000000000  0.045174314
  length of vectors
     4.460807754 10.982316264 22.672000238     0.224176380  0.093257635  0.045174314

VASP's OUTCAR for polymorph S11, relaxed in r2SCAN+D4
  FREE ENERGIE OF THE ION-ELECTRON SYSTEM (eV)
  ---------------------------------------------------
  free  energy   TOTEN  =     -1176.97013439 eV
  energy  without entropy=    -1176.97013411  energy(sigma->0) =    -1176.97013425
  Edisp (eV):   -5.21445
  in kB       1.29416     0.39188     2.91239     1.19310     0.73995     0.58363
  external pressure =        1.53 kB  Pullay stress =        0.00 kB
 VOLUME and BASIS-vectors are now :
 -----------------------------------------------------------------------------
  energy-cutoff  :      600.00
  volume of cell :     1082.07
      direct lattice vectors                 reciprocal lattice vectors
     4.444517000  0.000000000 -0.000000000     0.224996327  0.000232655  0.000866823
    -0.011362000 10.987982000  0.000000000     0.000000000  0.091008522  0.020335878
    -0.080243000 -4.951001000 22.157061000     0.000000000 -0.000000000  0.045132340
  length of vectors
     4.444517000 10.987987874 22.703616496     0.224998117  0.093252876  0.045132340

VASP's OUTCAR for polymorph S11, relaxed in r2SCAN+rVV10
  FREE ENERGIE OF THE ION-ELECTRON SYSTEM (eV)
  ---------------------------------------------------
  free  energy   TOTEN  =     -1152.86052952 eV
  energy  without entropy=    -1152.86021237  energy(sigma->0) =    -1152.86037094
  in kB      -2.37728    -5.24133    -2.48049     0.30672     0.27178    -0.89700
  external pressure =       -3.37 kB  Pullay stress =        0.00 kB
 VOLUME and BASIS-vectors are now :
 -----------------------------------------------------------------------------
  energy-cutoff  :      600.00
  volume of cell :     1068.56
      direct lattice vectors                 reciprocal lattice vectors
     4.377378000 -0.000000000 -0.000000000     0.228447258 -0.000007949 -0.000609792
     0.000382000 10.978236000  0.000000000     0.000000000  0.091089315 -0.019782024
     0.059522000  4.828997000 22.235846000     0.000000000 -0.000000000  0.044972429
  length of vectors
     4.377378000 10.978236007 22.754243609     0.228448072  0.093212616  0.044972429

VASP's OUTCAR for polymorph S7, relaxed in r2SCAN+D3(BJ)
  FREE ENERGIE OF THE ION-ELECTRON SYSTEM (eV)
  ---------------------------------------------------
  free  energy   TOTEN  =      -393.58886780 eV
  energy  without entropy=     -393.58886780  energy(sigma->0) =     -393.58886780
 Edisp (eV)   -2.27050
  in kB      -3.30314    -3.28751    -3.04308    -0.00000     0.00000     0.56288
  external pressure =       -3.21 kB  Pullay stress =        0.00 kB
 VOLUME and BASIS-vectors are now :
 -----------------------------------------------------------------------------
  energy-cutoff  :      600.00
  volume of cell :      277.30
      direct lattice vectors                 reciprocal lattice vectors
     1.284128421  0.000000000 -4.704417111    -0.000079919 -0.000000000 -0.212588000
    -6.852055640  0.000000000  0.002575932    -0.145956583 -0.058117819 -0.039840642
    -3.426027820  8.603213353  0.001287966     0.000000000  0.116235639  0.000000000
  length of vectors
     4.876528084  6.852056124  9.260288780     0.212588015  0.162074926  0.116235639

VASP's OUTCAR for polymorph S7, relaxed in r2SCAN+D4
  FREE ENERGIE OF THE ION-ELECTRON SYSTEM (eV)
  ---------------------------------------------------
  free  energy   TOTEN  =      -393.49602076 eV
  energy  without entropy=     -393.49602076  energy(sigma->0) =     -393.49602076
  Edisp (eV):   -2.17496
  in kB      -2.68286    -3.75494    -3.18684     0.00000     0.00000     0.22629
  external pressure =       -3.21 kB  Pullay stress =        0.00 kB
 VOLUME and BASIS-vectors are now :
 -----------------------------------------------------------------------------
  energy-cutoff  :      600.00
  volume of cell :      277.67
      direct lattice vectors                 reciprocal lattice vectors
     1.279584725  0.000000000 -4.707139624     0.000093797 -0.000000000 -0.212417744
    -6.848323542  0.000000000 -0.003023998    -0.146003613 -0.058054096 -0.039689495
    -3.424161771  8.612656673 -0.001511999     0.000000000  0.116108193  0.000000000
  length of vectors
     4.877960691  6.848324209  9.268373163     0.212417765  0.162057363  0.116108193

VASP's OUTCAR for polymorph S7, relaxed in r2SCAN+rVV10
  FREE ENERGIE OF THE ION-ELECTRON SYSTEM (eV)
  ---------------------------------------------------
  free  energy   TOTEN  =      -385.76244213 eV
  energy  without entropy=     -385.76244213  energy(sigma->0) =     -385.76244213
  in kB      -3.88380    -3.46570    -3.74770    -0.03192     0.13642     0.08921
  external pressure =       -3.70 kB  Pullay stress =        0.00 kB
 VOLUME and BASIS-vectors are now :
 -----------------------------------------------------------------------------
  energy-cutoff  :      600.00
  volume of cell :      277.13
      direct lattice vectors                 reciprocal lattice vectors
     4.866961813 -0.025843927  0.337873537     0.204738669  0.054776592  0.014681109
    -1.766994969  6.623000975 -0.069015529    -0.003321084  0.150721549  0.059367858
     0.287996777 -3.382006522  8.602259582    -0.008068227 -0.000942245  0.116148198
  length of vectors
     4.878744073  6.855011034  9.247690531     0.212447482  0.162026410  0.116431903

VASP's OUTCAR for GeO2, relaxed in r2SCAN+D3(BJ)
  FREE ENERGIE OF THE ION-ELECTRON SYSTEM (eV)
  ---------------------------------------------------
  free  energy   TOTEN  =       -63.26192135 eV
  energy  without entropy=      -63.26192135  energy(sigma->0) =      -63.26192135
 Edisp (eV)   -0.59804
  in kB      -4.23695    -4.23695    -4.27727     0.00000     0.00000     0.00000
  external pressure =       -4.25 kB  Pullay stress =        0.00 kB
 VOLUME and BASIS-vectors are now :
 -----------------------------------------------------------------------------
  energy-cutoff  :      600.00
  volume of cell :       55.72
      direct lattice vectors                 reciprocal lattice vectors
     0.000000000  0.000000000  2.873868155     0.000000000  0.000000000  0.347963075
     4.403134127  0.000000000  0.000000000     0.227110956  0.000000000  0.000000000
     0.000000000  4.403134127  0.000000000     0.000000000  0.227110956  0.000000000
  length of vectors
     2.873868155  4.403134127  4.403134127     0.347963075  0.227110956  0.227110956

VASP's OUTCAR for GeO2, relaxed in r2SCAN+D4
  FREE ENERGIE OF THE ION-ELECTRON SYSTEM (eV)
  ---------------------------------------------------
  free  energy   TOTEN  =       -63.27377893 eV
  energy  without entropy=      -63.27377893  energy(sigma->0) =      -63.27377893
  Edisp (eV):   -0.60964
  in kB      -5.60050    -5.60050    -5.67506     0.00000     0.00000     0.00000
  external pressure =       -5.63 kB  Pullay stress =        0.00 kB
 VOLUME and BASIS-vectors are now :
 -----------------------------------------------------------------------------
  energy-cutoff  :      600.00
  volume of cell :       55.74
      direct lattice vectors                 reciprocal lattice vectors
     0.000000000  0.000000000  2.874359275     0.000000000  0.000000000  0.347903621
     4.403738802  0.000000000  0.000000000     0.227079771  0.000000000  0.000000000
     0.000000000  4.403738802  0.000000000     0.000000000  0.227079771  0.000000000
  length of vectors
     2.874359275  4.403738802  4.403738802     0.347903621  0.227079771  0.227079771

VASP's OUTCAR for GeO2, relaxed in r2SCAN+rVV10
  FREE ENERGIE OF THE ION-ELECTRON SYSTEM (eV)
  ---------------------------------------------------
  free  energy   TOTEN  =       -61.30044667 eV
  energy  without entropy=      -61.30044667  energy(sigma->0) =      -61.30044667
  in kB      -2.70089    -2.70089    -3.24988    -0.00000     0.00000     0.00000
  external pressure =       -2.88 kB  Pullay stress =        0.00 kB
 VOLUME and BASIS-vectors are now :
 -----------------------------------------------------------------------------
  energy-cutoff  :      600.00
  volume of cell :       55.72
      direct lattice vectors                 reciprocal lattice vectors
     0.000000000  0.000000000  2.876204149     0.000000000  0.000000000  0.347680466
     4.401297761  0.000000000  0.000000000     0.227205714  0.000000000  0.000000000
     0.000000000  4.401297761  0.000000000     0.000000000  0.227205714  0.000000000
  length of vectors
     2.876204149  4.401297761  4.401297761     0.347680466  0.227205714  0.227205714

VASP's OUTCAR for Po (P3_221), relaxed in r2SCAN+D3(BJ)
  FREE ENERGIE OF THE ION-ELECTRON SYSTEM (eV)
  ---------------------------------------------------
  free  energy   TOTEN  =      -178.74275891 eV
  energy  without entropy=     -178.74266142  energy(sigma->0) =     -178.74271016
 Edisp (eV)   -0.62972
  in kB      -2.59355    -2.85230    -1.25216     0.00000     0.00000     0.08664
  external pressure =       -2.23 kB  Pullay stress =        0.00 kB
 VOLUME and BASIS-vectors are now :
 -----------------------------------------------------------------------------
  energy-cutoff  :      600.00
  volume of cell :      113.29
      direct lattice vectors                 reciprocal lattice vectors
     0.000000000 -4.598816617  0.000000000    -0.125712523 -0.217447244 -0.000030632
    -3.977327601  2.299408309 -0.003713027    -0.251425045  0.000000000 -0.000061265
     0.001509261  0.000000000 -6.193884110     0.000150721  0.000000000 -0.161449545
  length of vectors
     4.598816617  4.594173179  6.193884294     0.251171143  0.251425053  0.161449616

VASP's OUTCAR for Po (P3_221), relaxed in r2SCAN+D4
  FREE ENERGIE OF THE ION-ELECTRON SYSTEM (eV)
  ---------------------------------------------------
  free  energy   TOTEN  =      -178.60020442 eV
  energy  without entropy=     -178.60016277  energy(sigma->0) =     -178.60018359
  Edisp (eV):   -0.48240
  in kB      -2.93986    -2.74368    -1.65109     0.00000     0.00000    -0.27133
  external pressure =       -2.44 kB  Pullay stress =        0.00 kB
 VOLUME and BASIS-vectors are now :
 -----------------------------------------------------------------------------
  energy-cutoff  :      600.00
  volume of cell :      114.36
      direct lattice vectors                 reciprocal lattice vectors
    -0.000000000 -4.616428774 -0.000000000    -0.125089934 -0.216617660 -0.000033483
    -3.997123203  2.308214387 -0.003641522    -0.250179868  0.000000000 -0.000066966
     0.001658920 -0.000000000 -6.197556946     0.000146999  0.000000000 -0.161353863
  length of vectors
     4.616428774  4.615718884  6.197557168     0.250141367  0.250179877  0.161353930

VASP's OUTCAR for Po (P3_221), relaxed in r2SCAN+rVV10
  FREE ENERGIE OF THE ION-ELECTRON SYSTEM (eV)
  ---------------------------------------------------
  free  energy   TOTEN  =      -176.50996793 eV
  energy  without entropy=     -176.50995588  energy(sigma->0) =     -176.50996190
  in kB      -1.65825    -1.59073    -2.12901     0.00000     0.00000    -0.13228
  external pressure =       -1.79 kB  Pullay stress =        0.00 kB
 VOLUME and BASIS-vectors are now :
 -----------------------------------------------------------------------------
  energy-cutoff  :      600.00
  volume of cell :      112.94
      direct lattice vectors                 reciprocal lattice vectors
     3.957480240 -2.282539202  0.008056096     0.126342797 -0.219054288  0.000108891
     3.957480240  2.282539202  0.008056096     0.126342797  0.219054288  0.000108891
    -0.005388009  0.000000000  6.251523848    -0.000325626 -0.000000000  0.159960718
  length of vectors
     4.568555566  4.568555566  6.251526170     0.252878025  0.252878025  0.159961050

VASP's OUTCAR for PoO2, relaxed in r2SCAN+D3(BJ)
  FREE ENERGIE OF THE ION-ELECTRON SYSTEM (eV)
  ---------------------------------------------------
  free  energy   TOTEN  =      -599.76987821 eV
  energy  without entropy=     -599.76987821  energy(sigma->0) =     -599.76987821
 Edisp (eV)   -2.79100
  in kB      -1.85304    -2.95315    -2.46834     0.00000     0.00000     0.00000
  external pressure =       -2.42 kB  Pullay stress =        0.00 kB
 VOLUME and BASIS-vectors are now :
 -----------------------------------------------------------------------------
  energy-cutoff  :      600.00
  volume of cell :      357.11
      direct lattice vectors                 reciprocal lattice vectors
     5.703532922  0.000000000  0.000000000     0.175329925  0.000000000  0.000000000
     0.000000000  5.793355243  0.000000000     0.000000000  0.172611545  0.000000000
     0.000000000  0.000000000 10.807605145     0.000000000  0.000000000  0.092527437
  length of vectors
     5.703532922  5.793355243 10.807605145     0.175329925  0.172611545  0.092527437

VASP's OUTCAR for PoO2, relaxed in r2SCAN+D4
  FREE ENERGIE OF THE ION-ELECTRON SYSTEM (eV)
  ---------------------------------------------------
  free  energy   TOTEN  =      -599.77003382 eV
  energy  without entropy=     -599.77003382  energy(sigma->0) =     -599.77003382
  Edisp (eV):   -2.78878
  in kB      -1.61075    -3.06786    -2.61413     0.00000     0.00000     0.00000
  external pressure =       -2.43 kB  Pullay stress =        0.00 kB
 VOLUME and BASIS-vectors are now :
 -----------------------------------------------------------------------------
  energy-cutoff  :      600.00
  volume of cell :      357.52
      direct lattice vectors                 reciprocal lattice vectors
     5.703105167  0.000000000  0.000000000     0.175343076  0.000000000  0.000000000
     0.000000000  5.799699225  0.000000000     0.000000000  0.172422735  0.000000000
     0.000000000  0.000000000 10.809006731     0.000000000  0.000000000  0.092515439
  length of vectors
     5.703105167  5.799699225 10.809006731     0.175343076  0.172422735  0.092515439

VASP's OUTCAR for PoO2, relaxed in r2SCAN+rVV10
  FREE ENERGIE OF THE ION-ELECTRON SYSTEM (eV)
  ---------------------------------------------------
  free  energy   TOTEN  =      -590.18759598 eV
  energy  without entropy=     -590.18759598  energy(sigma->0) =     -590.18759598
  in kB      -0.97670    -2.89147    -1.29245     0.00000     0.00000     0.00000
  external pressure =       -1.72 kB  Pullay stress =        0.00 kB
 VOLUME and BASIS-vectors are now :
 -----------------------------------------------------------------------------
  energy-cutoff  :      600.00
  volume of cell :      355.22
      direct lattice vectors                 reciprocal lattice vectors
     0.000000000  0.000000000 -5.717317693    -0.000000000 -0.000000000 -0.174907195
     0.000000000 -5.742354424  0.000000000    -0.000000000 -0.174144598 -0.000000000
   -10.819722694  0.000000000  0.000000000    -0.092423811 -0.000000000 -0.000000000
  length of vectors
     5.717317693  5.742354424 10.819722694     0.174907195  0.174144598  0.092423811

VASP's OUTCAR for Po (C2/m), relaxed in r2SCAN+D3(BJ)
  FREE ENERGIE OF THE ION-ELECTRON SYSTEM (eV)
  ---------------------------------------------------
  free  energy   TOTEN  =       -59.56386992 eV
  energy  without entropy=      -59.56158741  energy(sigma->0) =      -59.56272866
 Edisp (eV)   -0.21899
  in kB       2.00010     1.77179     0.19012     0.00000     0.00000     1.84383
  external pressure =        1.32 kB  Pullay stress =        0.00 kB
 VOLUME and BASIS-vectors are now :
 -----------------------------------------------------------------------------
  energy-cutoff  :      600.00
  volume of cell :       36.19
      direct lattice vectors                 reciprocal lattice vectors
     2.350564622 -2.327024082 -0.012583601     0.212789966 -0.214866706  0.014031392
     2.350564622  2.327024082 -0.012583601     0.212789966  0.214866706  0.014031392
    -0.218218029 -0.000000000  3.309337046     0.001618248 -0.000000000  0.302282033
  length of vectors
     3.307620515  3.307620515  3.316523902     0.302727850  0.302727850  0.302286365

VASP's OUTCAR for Po (C2/m), relaxed in r2SCAN+D4
  FREE ENERGIE OF THE ION-ELECTRON SYSTEM (eV)
  ---------------------------------------------------
  free  energy   TOTEN  =       -59.51423631 eV
  energy  without entropy=      -59.51196200  energy(sigma->0) =      -59.51309915
  Edisp (eV):   -0.16712
  in kB       0.04578    -0.05292    -2.29044     0.00000     0.00000     2.05754
  external pressure =       -0.77 kB  Pullay stress =        0.00 kB
 VOLUME and BASIS-vectors are now :
 -----------------------------------------------------------------------------
  energy-cutoff  :      600.00
  volume of cell :       36.54
      direct lattice vectors                 reciprocal lattice vectors
     2.357388658 -2.333221657 -0.009965481     0.212157167 -0.214295971  0.013737266
     2.357388658  2.333221657 -0.009965481     0.212157167  0.214295971  0.013737266
    -0.215149630  0.000000000  3.322752572     0.001272588 -0.000000000  0.301037702
  length of vectors
     3.316821354  3.316821354  3.329710801     0.301864438  0.301864438  0.301040391

VASP's OUTCAR for Po (C2/m), relaxed in r2SCAN+rVV10
  FREE ENERGIE OF THE ION-ELECTRON SYSTEM (eV)
  ---------------------------------------------------
  free  energy   TOTEN  =       -58.81798604 eV
  energy  without entropy=      -58.81608486  energy(sigma->0) =      -58.81703545
  in kB       0.21159     0.98928     0.20088     0.00000     0.00000     1.46250
  external pressure =        0.47 kB  Pullay stress =        0.00 kB
 VOLUME and BASIS-vectors are now :
 -----------------------------------------------------------------------------
  energy-cutoff  :      600.00
  volume of cell :       36.35
      direct lattice vectors                 reciprocal lattice vectors
     2.374231936 -2.311952960 -0.002495509     0.210607739 -0.216267376  0.012671155
     2.374231936  2.311952960 -0.002495509     0.210607739  0.216267376  0.012671155
    -0.199210495  0.000000000  3.311085125     0.000317463 -0.000000000  0.302034893
  length of vectors
     3.313926674  3.313926674  3.317072433     0.302138637  0.302138637  0.302035060
